# A pull to the peak of the stress for F1-1: AcV9Sn2

Its self-consistent runs, the preliminary ones and those for corrections included. Energies and band edges depend on the cutoff and k-points, and different programs and functionals share no zero
| Program | Functional | Cutoff (eV) | Cell | Å³/atom | k-points | Energy (eV) | Pressure (GPa) | Largest force (eV/Å) |
| --- | --- | --- | --- | --- | --- | --- | --- | --- |
| Our DFT code | r2scan+rvv10 (spin) | 500 | Ac2V18Sn4 | 18.056 | 6 | −108723.34274 | −0.247 | 0.1240 |
| Our DFT code | r2scan+rvv10 (spin) | 500 | Ac2V18Sn4 | 18.022 | 19 | −108723.33252 | 0.007 | 0.0015 |
| Our DFT code | r2scan+rvv10 (spin) | 500 | Ac2V18Sn4 | 18.022 | 32 | −108723.33419 | 0.001 | 0.0077 |
| Our DFT code | r2scan+rvv10 (spin) | 500 | Ac2V18Sn4 | 18.101 | 27 | −108723.32138 | −0.441 | 0.0004 |
| Our DFT code | r2scan+rvv10 (spin) | 500 | Ac2V18Sn4 | 18.358 | 27 | −108723.28625 | −1.871 | 0.0011 |
| Our DFT code | r2scan+rvv10 (spin) | 500 | Ac2V18Sn4 | 18.075 | 27 | −108723.32169 | −0.289 | 0.0015 |
| Our DFT code | r2scan+rvv10 (spin) | 500 | Ac2V18Sn4 | 18.077 | 27 | −108723.32170 | −0.299 | 0.0014 |
| Our DFT code | r2scan+rvv10 (spin) | 500 | Ac2V18Sn4 | 18.227 | 27 | −108723.12471 | −0.977 | 0.0005 |
| Our DFT code | r2scan+rvv10 (spin) | 500 | Ac2V18Sn4 | 18.285 | 27 | −108723.12706 | −1.299 | 0.0005 |
| Our DFT code | r2scan+rvv10 (spin) | 500 | Ac2V18Sn4 | 18.289 | 27 | −108723.12708 | −1.325 | 0.0010 |
| Our DFT code | r2scan+rvv10 (spin) | 500 | Ac2V18Sn4 | 18.548 | 27 | −108722.51633 | −2.466 | 0.0008 |
| Our DFT code | r2scan+rvv10 (spin) | 500 | Ac2V18Sn4 | 18.780 | 27 | −108721.61802 | −3.635 | 0.0092 |
| Our DFT code | r2scan+rvv10 (spin) | 500 | Ac2V18Sn4 | 18.717 | 27 | −108721.62181 | −3.366 | 0.0072 |
| Our DFT code | r2scan+rvv10 (spin) | 500 | Ac2V18Sn4 | 18.696 | 27 | −108721.62257 | −3.276 | 0.0064 |
| Our DFT code | r2scan+rvv10 (spin) | 500 | Ac2V18Sn4 | 18.813 | 27 | −108720.52335 | −3.199 | 0.0083 |
| Our DFT code | r2scan+rvv10 (spin) | 500 | Ac2V18Sn4 | 19.025 | 27 | −108720.53620 | −4.108 | 0.0009 |
| Our DFT code | r2scan+rvv10 (spin) | 500 | Ac2V18Sn4 | 19.000 | 27 | −108720.53650 | −3.973 | 0.0045 |
| Our DFT code | r2scan+rvv10 (spin) | 500 | Ac2V18Sn4 | 19.281 | 27 | −108719.29753 | −4.098 | 0.0086 |
| Our DFT code | r2scan+rvv10 (spin) | 500 | Ac2V18Sn4 | 19.346 | 27 | −108719.30007 | −4.303 | 0.0033 |
| Our DFT code | r2scan+rvv10 (spin) | 500 | Ac2V18Sn4 | 19.368 | 27 | −108719.30028 | −4.413 | 0.0071 |
| Our DFT code | r2scan+rvv10 (spin) | 500 | Ac2V18Sn4 | 19.719 | 27 | −108718.01942 | −4.149 | 0.0077 |
| Our DFT code | r2scan+rvv10 (spin) | 500 | Ac2V18Sn4 | 19.781 | 27 | −108718.02149 | −4.331 | 0.0068 |
| Our DFT code | r2scan+rvv10 (spin) | 500 | Ac2V18Sn4 | 19.806 | 27 | −108718.02173 | −4.393 | 0.0056 |
| Our DFT code | r2scan+rvv10 (spin) | 500 | Ac2V18Sn4 | 20.231 | 27 | −108716.79635 | −3.776 | 0.0062 |
| Our DFT code | r2scan+rvv10 (spin) | 500 | Ac2V18Sn4 | 20.372 | 27 | −108716.80144 | −4.047 | 0.0067 |
| Our DFT code | r2scan+rvv10 (spin) | 500 | Ac2V18Sn4 | 20.089 | 27 | −108717.39895 | −4.280 | 0.0092 |
| Our DFT code | r2scan+rvv10 (spin) | 500 | Ac2V18Sn4 | 19.948 | 27 | −108717.70771 | −4.351 | 0.0058 |
